# Phonons of TiN in DFT: MgTiH2N

Calculated with VASP (r²SCAN+rVV10) and phonopy.

## The displacements

| Run | Atom | Displacement (Å) | Energy above the undisplaced cell (meV) | Restoring force over displacement (eV/Å²) | Electronic steps |
| --- | --- | --- | --- | --- | --- |
| 1 | N 1 | 0.0000 0.0141 0.0141 | 2.99 | 15.062 | 20 |
| 2 | Ti 28 | 0.0000 0.0141 0.0141 | 2.35 | 11.983 | 20 |
| 3 | N 1 | 0.0000 −0.0141 −0.0141 | 2.99 | 15.066 | 20 |
| 4 | Ti 28 | 0.0000 −0.0141 −0.0141 | 2.35 | 11.999 | 20 |

## The run that the report quotes

```
DAV:  14    -0.754705662878E+03   -0.41316E-04   -0.40848E-04  8496   0.273E-02    0.241E-03
DAV:  15    -0.754705685110E+03   -0.22231E-04   -0.22172E-04  8488   0.251E-02    0.229E-03
DAV:  16    -0.754705697351E+03   -0.12242E-04   -0.12495E-04  8496   0.168E-02    0.219E-03
DAV:  17    -0.754705703150E+03   -0.57984E-05   -0.69806E-05  8488   0.164E-02    0.149E-03
DAV:  18    -0.754705707480E+03   -0.43306E-05   -0.39807E-05  8496   0.127E-02    0.137E-03
DAV:  19    -0.754705709716E+03   -0.22353E-05   -0.22369E-05  8496   0.106E-02    0.126E-03
DAV:  20    -0.754705711024E+03   -0.13080E-05   -0.12871E-05  8472   0.923E-03
   1 F= -.75470571E+03 E0= -.75464732E+03  d E =-.116789E+00
```

```
  FREE ENERGIE OF THE ION-ELECTRON SYSTEM (eV)
  ---------------------------------------------------
  free  energy   TOTEN  =      -754.70571102 eV

  energy  without entropy=     -754.58892251  energy(sigma->0) =     -754.64731677
 POSITION                                       TOTAL-FORCE (eV/Angst)
 -----------------------------------------------------------------------------------
      2.11220      2.09806      2.09806         0.000000      0.213059      0.213059
      2.11220      4.22440      4.22440         0.000000     -0.005855     -0.005855
      2.11220      6.33661      6.33661         0.000000     -0.006876     -0.006876
      4.22440      2.11220      4.22440        -0.003489     -0.000261     -0.002846
      4.22440      4.22440      6.33661        -0.000038     -0.001258     -0.001275
      4.22440      6.33661      8.44881         0.003572     -0.002879     -0.000198
      6.33661      2.11220      6.33661        -0.003572     -0.000198     -0.002879
      6.33661      4.22440      8.44881         0.003489     -0.002846     -0.000261
      6.33661      6.33661     10.56101         0.000038     -0.001275     -0.001258
      4.22440      4.22440      2.11220        -0.003489     -0.002846     -0.000261
      4.22440      6.33661      4.22440        -0.000038     -0.001275     -0.001258
      4.22440      8.44881      6.33661         0.003572     -0.000198     -0.002879
      6.33661      4.22440      4.22440        -0.001977      0.000636      0.000636
      6.33661      6.33661      6.33661         0.001829      0.000611      0.000611
      6.33661      8.44881      8.44881        -0.000205     -0.001684     -0.001684
      8.44881      4.22440      6.33661         0.000000      0.000407      0.000837
      8.44881      6.33661      8.44881        -0.000000     -0.010442     -0.001512
      8.44881      8.44881     10.56101        -0.000000     -0.001933     -0.010401
      6.33661      6.33661      2.11220        -0.003572     -0.002879     -0.000198
      6.33661      8.44881      4.22440         0.003489     -0.000261     -0.002846
      6.33661     10.56101      6.33661         0.000038     -0.001258     -0.001275
      8.44881      6.33661      4.22440         0.000000      0.000837      0.000407
      8.44881      8.44881      6.33661        -0.000000     -0.001512     -0.010442
      8.44881     10.56101      8.44881         0.000000     -0.010401     -0.001933
     10.56101      6.33661      6.33661        -0.001829      0.000611      0.000611
     10.56101      8.44881      8.44881         0.000205     -0.001684     -0.001684
     10.56101     10.56101     10.56101         0.001977      0.000636      0.000636
      4.22440      4.22440      4.22440        -0.001191     -0.001590     -0.001590
      4.22440      6.33661      6.33661         0.001346     -0.001932     -0.001932
      4.22440      2.11220      2.11220         0.000999     -0.006793     -0.006793
      6.33661      4.22440      6.33661        -0.000027     -0.000462     -0.000437
      6.33661      6.33661      8.44881         0.003189     -0.005310      0.000865
      6.33661      2.11220      4.22440        -0.003438      0.000709     -0.005335
      2.11220      4.22440      2.11220         0.000000     -0.041885     -0.007162
      2.11220      6.33661      4.22440         0.000000     -0.008637     -0.008743
      2.11220      2.11220      0.00000         0.000000     -0.006540     -0.047648
      6.33661      6.33661      4.22440        -0.000027     -0.000437     -0.000462
      6.33661      8.44881      6.33661         0.003189      0.000865     -0.005310
      6.33661      4.22440      2.11220        -0.003438     -0.005335      0.000709
      8.44881      6.33661      6.33661         0.000000     -0.002041     -0.002041
      8.44881      8.44881      8.44881         0.000000      0.006165      0.006165
      8.44881      4.22440      4.22440         0.000000     -0.001920     -0.001920
      4.22440      6.33661      2.11220        -0.003189     -0.005310      0.000865
      4.22440      8.44881      4.22440         0.003438      0.000709     -0.005335
      4.22440      4.22440      0.00000         0.000027     -0.000462     -0.000437
      2.11220      2.11220      4.22440        -0.000000     -0.007162     -0.041885
      2.11220      4.22440      6.33661         0.000000     -0.008743     -0.008637
      2.11220      0.00000      2.11220        -0.000000     -0.047648     -0.006540
      4.22440      2.11220      6.33661        -0.003189      0.000865     -0.005310
      4.22440      4.22440      8.44881         0.003438     -0.005335      0.000709
      4.22440      0.00000      4.22440         0.000027     -0.000437     -0.000462
      0.00000      2.11220      2.11220        -0.000999     -0.006793     -0.006793
      0.00000      4.22440      4.22440         0.001191     -0.001590     -0.001590
      0.00000      0.00000      0.00000        -0.001346     -0.001932     -0.001932
 -----------------------------------------------------------------------------------
    total drift:                               -0.000000     -0.001521     -0.001522
```

## Frequencies at the wave vectors that the supercell holds, in THz

(0.333, 0.000, −0.333): 5.98 7.04 8.79 16.21 16.68 16.97

(−0.333, −0.333, −0.333): 5.98 5.98 9.79 16.36 16.36 17.62

(0.333, 0.000, 0.333): 6.90 7.22 7.22 15.99 15.99 17.01
